# Phonons of Se in DFT: VXe2Se3N

Calculated with VASP (r²SCAN+rVV10) and phonopy.

## The displacements

| Run | Atom | Displacement (Å) | Energy above the undisplaced cell (meV) | Restoring force over displacement (eV/Å²) | Electronic steps |
| --- | --- | --- | --- | --- | --- |
| 1 | Se 1 | 0.0000 0.0000 0.0200 | 1.59 | 7.952 | 8 |
| 2 | Se 1 | −0.0038 −0.0196 0.0000 | 0.75 | 3.796 | 8 |
| 3 | Se 1 | 0.0151 −0.0131 0.0000 | 1.16 | 6.027 | 8 |
| 4 | Se 1 | 0.0000 0.0000 −0.0200 | 1.59 | 7.953 | 8 |
| 5 | Se 1 | 0.0038 0.0196 0.0000 | 0.76 | 3.794 | 8 |
| 6 | Se 1 | −0.0151 0.0131 0.0000 | 1.28 | 6.169 | 8 |

## The run that the report quotes

```
DAV:   2    -0.594938501516E+03   -0.18928E-01   -0.16237E-01  3192   0.845E-01    0.778E-01
DAV:   3    -0.594939940223E+03   -0.14387E-02   -0.36395E-02  3240   0.490E-01    0.125E-01
DAV:   4    -0.594939412266E+03    0.52796E-03   -0.63823E-03  3104   0.172E-01    0.699E-02
DAV:   5    -0.594939491079E+03   -0.78813E-04   -0.49886E-04  3488   0.500E-02    0.176E-02
DAV:   6    -0.594939493337E+03   -0.22576E-05   -0.33818E-05  3160   0.129E-02    0.981E-03
DAV:   7    -0.594939485586E+03    0.77505E-05   -0.69583E-06  2856   0.624E-03    0.142E-03
DAV:   8    -0.594939486057E+03   -0.47057E-06   -0.80655E-07  1768   0.216E-03
   1 F= -.59493949E+03 E0= -.59493949E+03  d E =-.437619E-11
```

```
  FREE ENERGIE OF THE ION-ELECTRON SYSTEM (eV)
  ---------------------------------------------------
  free  energy   TOTEN  =      -594.93948606 eV

  energy  without entropy=     -594.93948606  energy(sigma->0) =     -594.93948606
 POSITION                                       TOTAL-FORCE (eV/Angst)
 -----------------------------------------------------------------------------------
     -1.17849    -11.22551      0.81743         0.007398     -0.029216      0.159052
      3.14221    -11.22551      0.83743         0.003073     -0.001594      0.001702
      7.46291    -11.22551      0.83743         0.003500      0.001045      0.000709
      5.30256    -14.96735      0.83743         0.003033      0.000796      0.001106
      0.98186     -7.48367      0.83743         0.002532     -0.000402      0.000685
      5.30256     -7.48367      0.83743         0.003342     -0.001315      0.001699
      3.14221     -3.74184      0.83743         0.003939     -0.000538      0.001096
     -1.17849    -11.22551      5.86198         0.003110     -0.001072      0.007824
      3.14221    -11.22551      5.86198         0.003296     -0.000316     -0.000232
      7.46291    -11.22551      5.86198         0.003741     -0.001494     -0.000453
      5.30256    -14.96735      5.86198         0.002971     -0.001531     -0.000187
      0.98186     -7.48367      5.86198         0.002768     -0.000738     -0.000444
      5.30256     -7.48367      5.86198         0.003222     -0.001547     -0.000220
      3.14221     -3.74184      5.86198         0.003312     -0.000672     -0.000203
      5.99012    -17.85887      4.18713         0.006214     -0.010798     -0.026821
      1.66942    -10.37520      4.18713        -0.001570      0.002746     -0.000798
      5.99012    -10.37520      4.18713         0.001364      0.004835     -0.000988
      3.82977    -14.11703      4.18713        -0.001047      0.003435     -0.000278
     -0.49093     -6.63336      4.18713        -0.000864      0.000237     -0.000819
      3.82977     -6.63336      4.18713        -0.001483      0.003098     -0.000026
      1.66942     -2.89152      4.18713        -0.002023      0.003991     -0.000774
      5.99012    -17.85887      9.21169        -0.039634      0.033971     -0.049852
      1.66942    -10.37520      9.21169         0.003158      0.004782     -0.003751
      5.99012    -10.37520      9.21169        -0.000035      0.003377      0.000216
      3.82977    -14.11703      9.21169        -0.001019      0.002998     -0.000270
     -0.49093     -6.63336      9.21169        -0.000977      0.003119      0.000546
      3.82977     -6.63336      9.21169        -0.002542      0.003826     -0.000359
      1.66942     -2.89152      9.21169        -0.000161      0.000353     -0.004000
     -0.49093     -8.33399      2.51228        -0.003041     -0.004855     -0.003680
      3.82977     -8.33399      2.51228        -0.001285     -0.002016     -0.000235
      8.15048     -8.33399      2.51228         0.032450      0.025643     -0.045586
      5.99012    -12.07582      2.51228        -0.002765     -0.002626     -0.000307
      1.66942     -4.59215      2.51228        -0.001968     -0.002182      0.000212
      3.82977    -15.81766      2.51228        -0.002217     -0.002267      0.000546
      1.66942    -12.07582      2.51228        -0.006146     -0.001162     -0.003919
     -0.49093     -8.33399      7.53684        -0.001211     -0.001527     -0.000774
      3.82977     -8.33399      7.53684        -0.002168     -0.002673     -0.000294
      8.15048     -8.33399      7.53684        -0.009908     -0.016595     -0.027374
      5.99012    -12.07582      7.53684        -0.002202     -0.002270     -0.000034
      1.66942     -4.59215      7.53684        -0.002402     -0.004636     -0.001042
      3.82977    -15.81766      7.53684        -0.004430     -0.000750     -0.000896
      1.66942    -12.07582      7.53684        -0.001326     -0.003458     -0.000777
 -----------------------------------------------------------------------------------
    total drift:                               -0.000033     -0.000020     -0.000040
```

## Frequencies at the wave vectors that the supercell holds, in THz

(−0.429, 0.286, 0.000): 0.94 1.48 1.62 2.42 4.00 4.14 6.44 6.57 7.49

(0.286, 0.143, 0.500): 1.18 1.79 2.16 2.65 3.78 3.89 5.78 6.85 7.13

(0.000, 0.000, 0.500): 1.93 1.93 1.95 2.71 3.91 3.91 5.89 6.97 6.97

Further known sources of error: the form of the fit or interpolation.
